# The study of self-trapping for F1-1: Ti2Sn3S7O28

Its other runs
| Program | Run | Functional | Cutoff or basis | Atoms | k-mesh | Energy (eV) | Levels round the gap (eV) |
| --- | --- | --- | --- | --- | --- | --- | --- |
| VASP | supercell | pbesol | 300 eV | 80 | one point | −534.28581 | 1.620 1.746 3.725 3.836 |
| VASP | supercell | r2scan+rvv10 | 420 eV | 80 | one point | −766.45031 | 1.438 1.569 3.796 3.931 |
| VASP | supercell distorted for a carrier | pbesol | 300 eV | 80 | one point | −533.59559 | 1.638 3.103 3.795 3.876 |
| VASP | supercell distorted for a carrier | pbesol | 300 eV | 80 | one point | −533.62524 | 1.633 3.066 3.790 3.867 |
| VASP | supercell distorted for a carrier | pbesol | 300 eV | 80 | one point | −533.61624 | 1.628 3.083 3.790 3.825 |
| VASP | supercell distorted for a carrier | pbesol | 300 eV | 80 | one point | −532.89617 | 1.583 3.345 3.546 3.686 |
| VASP | supercell distorted for a carrier | pbesol | 300 eV | 80 | one point | −533.66461 | 1.645 3.025 3.807 3.869 |
| VASP | supercell distorted for a carrier | pbesol | 300 eV | 80 | one point | −533.66506 | 1.648 3.023 3.805 3.858 |
| VASP | supercell distorted for a carrier | r2scan+rvv10 | 420 eV | 80 | one point | −765.69710 | 1.437 3.062 3.851 3.984 |
| VASP | supercell distorted for a carrier | r2scan+rvv10 | 420 eV | 80 | one point | −765.40615 | 1.471 2.965 3.641 3.793 |
| VASP | supercell | pbesol | 300 eV | 80 | one point | −534.28688 | 1.635 1.754 3.738 3.856 |
| VASP | supercell | pbesol | 300 eV | 80 | one point | −534.28795 | 1.629 1.751 3.728 3.840 |
| VASP | supercell distorted for a carrier | pbesol | 300 eV | 80 | one point | −533.97897 | 2.292 2.384 3.788 3.855 |
| VASP | supercell distorted for a carrier | pbesol | 300 eV | 80 | one point | −533.94074 | 2.337 2.436 3.773 3.843 |
| VASP | supercell distorted for a carrier | r2scan+rvv10 | 420 eV | 80 | one point | −766.06764 | 2.222 2.323 3.832 3.946 |
